# Optical properties: KTlV6Ag2Au2O18, polymorph F3

The nominal charges in KTlV6Ag2Au2O18 are K +1, Tl +1, V +5, Ag +1, Au +1 and O -2.

Optical properties of KTlV6Ag2Au2O18 in polymorph F3
Structure: F3-2 (P1), 60 atoms, standing for 99% of the weight at 300 K
That share includes any other orderings that were assigned to it
Method: independent electrons in r²SCAN+rVV10, shifted by 0.82 eV to HSE06's gap
Left out: excitons, local fields (not in the ±; a field response has them), transitions that need a phonon, spin–orbit coupling in the spectrum, bands over 24 eV up
Not converged: absorption just above the edge, and so its onset and a film's efficiency
Not in the ±: HSE06's gap may not have fully settled, as a run with more cycles gives a slightly different one


VASP, diagonal of the static dielectric tensor before the shift (principal values and birefringence use the whole tensor)
     E(ev)        X           Y           Z
    0.000000    6.398203    7.109937    6.520237

VASP, HSE06's levels at the band edges (eV)
 k-point     5 :      -0.3333    0.3333    0.3333
  band No.  band energies     occupation
    285       2.7560      2.00000
    286       2.9977      1.99999
    287       5.6977      0.00000
    288       5.7732      0.00000
 k-point     3 :       0.0000    0.5000    0.0000
  band No.  band energies     occupation
    285       2.8073      2.00000
    286       2.8512      2.00000
    287       5.6499      0.00000
    288       5.6986      0.00000

Direct transitions in r²SCAN+rVV10, with oscillator strengths f along x, y, z
lowest: 1.864 eV at (-0.333, 0.333, 0.333), (Au d 42%, O p 24% and Ag d 18%) → (V d 78% and O p 12%), f = 0.0138, 0.0248, 0.0151
lowest with f ≥ 0.05: 2.119 eV at (-0.333, 0.333, 0.333), (Au d 33%, O p 29% and Ag d 21%) → (V d 77% and O p 16%), f = 0.0363, 0.0962, 0.0318

First and highest prominent peaks of the mean ε₂ below 13 eV
4.34 eV: 6.90, O p → V d 29% and Ag d → V d 25%
7.32 eV: 5.91, O p → V d 35% and O p → O p 11%

Colour of daylight after 10 µm (CIELAB)
after the shift: L* 100, a* -23, b* 58
with no shift: L* 4, a* 31, b* 7

Values (± is the change between k-meshes, and at least the last digit)
Gap in r²SCAN+rVV10 (eV): 1.83
Gap in HSE06 (eV): 2.65 ± 0.01
Least direct gap after the shift (eV): 2.69 ± 0.01
Gap in HSE06 with r²SCAN's spin–orbit change (eV): 2.50 ± 0.01
Mean electronic permittivity after the shift: 5.84 ± 0.02
Most that the missing bands could add to it, by the sum rule: 0.99
Mean permittivity with no shift: 6.67
Mean index at 589 nm: 2.626 ± 0.008
Birefringence at 589 nm without local fields: 0.267 ± 0.011
Abbe number: 7 ± 1
Energy at which absorption first reaches 1 per µm (eV): 2.70 ± 0.01
Absorption 0.5 eV above the least direct gap (1/µm): 16.5 ± 0.6
Exciton's radius in the hydrogen model (Å): 1.2 (under the model's least radius, 8; binding: no value)
Ideal solar efficiency of a 500 nm film (%): 8.4 ± 0.1
Solar limit of a perfect absorber with the same gap (%): 9.7 ± 0.1


mean index at 589 nm: 2.672, not 2.626 (2% more)
local fields are still left out, and the other values, tables and pictures keep the first bands
wall time: 3131 s on 16 CPU cores (Intel(R) Xeon(R) Processor)

Wall time and hardware
Rough PBE steps, only to start the orbitals (for the spectrum), in VASP at 600 eV, 60 atoms of F3-2 (P1), 8 k-points, 340 bands: 1131 s on 16 CPU cores (AMD EPYC)
r²SCAN+rVV10, self-consistent (for the spectrum), in VASP at 600 eV, 60 atoms of F3-2 (P1), 8 k-points, 340 bands: 1161 s on 16 CPU cores (AMD EPYC)
r²SCAN+rVV10, dielectric function at the held density (for the spectrum), in VASP at 600 eV, 60 atoms of F3-2 (P1), 4 k-points, 520 bands: 527 s on 16 CPU cores (AMD EPYC)
r²SCAN+rVV10, dielectric function at the held density (for the spectrum), in VASP at 600 eV, 60 atoms of F3-2 (P1), 10 k-points, 528 bands: 1030 s on 16 CPU cores (AMD EPYC)
r²SCAN+rVV10, dipoles at single k-points at the held density (for the spectrum), in VASP at 600 eV, 60 atoms of F3-2 (P1), 4 k-points, 352 bands: 1031 s on 16 CPU cores (AMD EPYC)
Rough PBE steps, only to start the orbitals (for HSE06's gap; the 3 starts that it took to settle the electrons), in VASP at 500 eV, 60 atoms of F3-2 (P1), 4 k-points, 340 bands: 1427 s on 16 CPU cores (Intel(R) Xeon(R) Processor)
r²SCAN, self-consistent (for HSE06's gap; the 4 passes that it took to settle the electrons), in VASP at 500 eV, 60 atoms of F3-2 (P1), 4 k-points, 340 bands: 3763 s on 16 CPU cores (Intel(R) Xeon(R) Processor)
r²SCAN, continued with the band edges' points (for HSE06's gap), in VASP at 500 eV, 60 atoms of F3-2 (P1), 6 k-points, 340 bands: 744 s on 16 CPU cores (Intel(R) Xeon(R) Processor)
HSE06, self-consistent from converged r²SCAN orbitals (for HSE06's gap), in VASP at 500 eV, 60 atoms of F3-2 (P1), 6 k-points, 336 bands: 9086 s on 16 CPU cores (Intel(R) Xeon(R) Processor)
Rough PBE steps, only to start the orbitals (for the error bar of HSE06's gap), in VASP at 500 eV, 60 atoms of F3-2 (P1), 1 k-point, 340 bands: 44 s on 16 CPU cores (AMD EPYC)
r²SCAN, self-consistent (for the error bar of HSE06's gap), in VASP at 500 eV, 60 atoms of F3-2 (P1), 1 k-point, 340 bands: 107 s on 16 CPU cores (AMD EPYC)
r²SCAN, continued with the band edges' points (for the error bar of HSE06's gap), in VASP at 500 eV, 60 atoms of F3-2 (P1), 3 k-points, 340 bands: 191 s on 16 CPU cores (AMD EPYC)
HSE06, self-consistent from converged r²SCAN orbitals (for the error bar of HSE06's gap), in VASP at 500 eV, 60 atoms of F3-2 (P1), 3 k-points, 336 bands: 643 s on 16 CPU cores (AMD EPYC)
Rough PBE steps, only to start the orbitals (for the spin–orbit change; the 2 starts that it took to settle the electrons), in VASP at 500 eV, 60 atoms of F3-2 (P1), 8 k-points, 340 bands: 1123 s on 16 CPU cores (AMD EPYC)
r²SCAN, self-consistent (for the spin–orbit change; the 2 passes that it took to settle the electrons), in VASP at 500 eV, 60 atoms of F3-2 (P1), 8 k-points, 340 bands: 3414 s on 16 CPU cores (AMD EPYC)
r²SCAN, continued with the band edges' points (for the spin–orbit change), in VASP at 500 eV, 60 atoms of F3-2 (P1), 10 k-points, 340 bands: 592 s on 16 CPU cores (AMD EPYC)
Rough PBE steps, only to start the orbitals of spinors (for the spin–orbit change), in VASP at 500 eV, 60 atoms of F3-2 (P1), 8 k-points, 680 bands: 2885 s on 16 CPU cores (AMD EPYC)
r²SCAN with spin–orbit coupling, self-consistent (for the spin–orbit change), in VASP at 500 eV, 60 atoms of F3-2 (P1), 8 k-points, 680 bands: 3691 s on 16 CPU cores (AMD EPYC)
r²SCAN with spin–orbit coupling, continued with the band edges' points (for the spin–orbit change), in VASP at 500 eV, 60 atoms of F3-2 (P1), 10 k-points, 680 bands: 3480 s on 16 CPU cores (AMD EPYC)

Further known sources of error: the limited number of empty bands; the electrons' incomplete convergence.
